# Thermal conductivity of the lattice: Sn2B2OF8, polymorph F1

The nominal charges in Sn2B2OF8 are Sn +2, B +3, O -2 and F -1.

Thermal conductivity of the lattice of polymorph F1, from three-phonon and isotope scattering in the learned potential (phono3py, relaxation times, with the terms between branches)
Polymorph F1's values are those of ordering S3 (P1, 26 atoms) alone. It stands for 100% of the weight at 300 K, which is its own and that of any other orderings that weren't calculated and are assigned to it. It is periodic, so disorder among the sites isn't included.
| T (K) | Mean over directions (W/(m K)) | Share from coherence between branches |
| --- | --- | --- |
| 100 | 1.20 | 8% |
| 200 | 0.740 | 26% |
| 300 | 0.634 | 41% |
| 600 | 0.595 | 67% |
| 900 | 0.616 | 78% |

At 300 K, in W/(m K)
| Mean | Error bar | Along a | Along b | Along c | Mean with 30 nm grains |
| --- | --- | --- | --- | --- | --- |
| 0.63 | ±0.08 | 0.661 | 0.555 | 0.634 | 0.549 |

Sources of the error bar of F1, added in quadrature
| Source | Arithmetic | Change (W/(m K)) |
| --- | --- | --- |
| Mesh | 0.648 − 0.634 | 0.014 |
| Range of the constants | 0.731 − 0.648 | 0.083 |

Diffusivity κ/C and effusivity √(κC) of F1, from the mean conductivity and the harmonic heat capacity
| T (K) | κ (W/(m K)) | C (MJ/(m³ K)) | Diffusivity (mm²/s) | Effusivity (W √s/(m² K)) |
| --- | --- | --- | --- | --- |
| 100 | 1.20 | 1.19 | 1.01 | 1190 |
| 300 | 0.634 | 2.19 | 0.290 | 1180 |
| 600 | 0.595 | 2.70 | 0.221 | 1270 |

The modes of F1 at 300 K, with medians weighted by the heat carried as particles
| Median frequency (THz) | Speed (km/s) | Lifetime (ps) | Mean free path (nm) |
| --- | --- | --- | --- |
| 0.8 | 1.81 | 3.7 | 7.3 |

Anharmonicity of F1
| T (K) | Width ÷ frequency, capped at 100%, mean by heat capacity | Heat capacity in overdamped modes | Anharmonic share of the rms force |
| --- | --- | --- | --- |
| 100 | 1.7% | 0.0% | 23% |
| 300 | 4.4% | 0.0% | 30% |
| 600 | 7.9% | 0.0% | 41% |

Limits and warnings
The bar is the mean's alone, and covers the mesh and the range of the third-order constants, but those constants weren't tested against DFT for F1. It doesn't cover the harmonic supercell's size, four-phonon scattering, the shift of frequencies with temperature or defects, which may matter more.
The formula for the coherence counts beating within one layer, chain or molecular unit as flow, even where no force joins that unit to the next. So it can overstate the conductivity across weak bonds, and with it the mean, which the bar doesn't cover.
With the force constants interpolated between the supercell's own wave vectors, F1 has imaginary modes down to 0.33i THz, which are left out of any sum that meets them. At q = (0, 1/8, 0) in the conventional cell's reciprocal axes, interpolation gives 0.33i THz, and a supercell that holds that wave vector gives 0.35 THz. So that mode is an artefact of the interpolation. False softness tends to overstate the atoms' thermal motion, and makes other values that hang on the lowest modes less sure.
In F1 41% of the rms force at 600 K isn't harmonic, so its values at that temperature and above are rough.
No separate long-range electric term is added to the phonons, so the splitting of longitudinal from transverse optical modes is missing at Γ and rough near it.
The values are for a perfect crystal, and assume that the phase survives at each temperature.

Wall time and hardware
The test of anharmonicity, the third-order constants and phono3py's three runs, in the learned potential, for F1 (26 atoms in the cell): 670 s on one H100 and 20 CPU cores, both shared with up to five other calculations.


The terms between branches here have Lorentzian lines, which overstate the pairs of modes that lie far apart in frequency. A rough
  test took the modes as damped oscillators instead, with 16 wave vectors, a small supercell and the widths found before. At 300 K
  it lowers the mean conductivity of F1 by 8%, or 9% in the worst direction. So the values with Lorentzians are probably too high
  by about that much, which their bars don't cover.



Further known sources of error: the Lorentzian lines, which overstate the terms between branches.